# A pull to the peak of the stress for F1-5: Yb5Tl3F24

Its self-consistent runs, the preliminary ones and those for corrections included. Energies and band edges depend on the cutoff and k-points, and different programs and functionals share no zero. A gap that is reported also takes in k-points off these meshes
| Program | Functional | Cutoff (eV) | Cell | Å³/atom | k-points | Energy (eV) | Band edges on its mesh (eV) | Pressure (GPa) | Largest force (eV/Å) |
| --- | --- | --- | --- | --- | --- | --- | --- | --- | --- |
| Our DFT code | r2scan+rvv10 (spin) | 500 | Tl3Yb5F24 | 11.783 | 14 | −122844.80643 | 7.4000 8.4823 | −0.241 | 0.2050 |
| Our DFT code | r2scan+rvv10 (spin) | 500 | Tl3Yb5F24 | 11.757 | 14 | −122844.85298 | 7.4302 8.5703 | 0.001 | 0.0079 |
| Our DFT code | r2scan+rvv10 (spin) | 500 | Tl3Yb5F24 | 11.757 | 51 | −122844.85293 | 7.4514 8.5585 | 0.001 | 0.0082 |
| Our DFT code | r2scan+rvv10 (spin) | 500 | Tl3Yb5F24 | 11.808 | 26 | −122844.83330 | 7.3648 8.4713 | −0.578 | 0.0011 |
| Our DFT code | r2scan+rvv10 (spin) | 500 | Tl3Yb5F24 | 11.926 | 26 | −122844.82344 | 7.1987 8.3018 | −1.322 | 0.0015 |
| Our DFT code | r2scan+rvv10 (spin) | 500 | Tl3Yb5F24 | 11.926 | 26 | −122844.79320 | 7.1684 8.2547 | −1.920 | 0.0006 |
| Our DFT code | r2scan+rvv10 (spin) | 500 | Tl3Yb5F24 | 11.807 | 26 | −122844.81415 | 7.3658 8.4754 | −0.686 | 0.0012 |
| Our DFT code | r2scan+rvv10 (spin) | 500 | Tl3Yb5F24 | 11.807 | 26 | −122844.82194 | 7.3688 8.4735 | −0.556 | 0.0008 |
| Our DFT code | r2scan+rvv10 (spin) | 500 | Tl3Yb5F24 | 11.807 | 26 | −122844.80660 | 7.3675 8.4674 | −0.597 | 0.0009 |
| Our DFT code | r2scan+rvv10 (spin) | 500 | Tl3Yb5F24 | 11.812 | 26 | −122844.81705 | 7.3619 8.4634 | −0.585 | 0.0019 |
| Our DFT code | r2scan+rvv10 (spin) | 500 | Tl3Yb5F24 | 11.805 | 26 | −122844.81755 | 7.3704 8.4729 | −0.573 | 0.0007 |
| Our DFT code | r2scan+rvv10 (spin) | 500 | Tl3Yb5F24 | 11.780 | 26 | −122844.80594 | 7.3934 8.4925 | −0.611 | 0.0020 |
| Our DFT code | r2scan+rvv10 (spin) | 500 | Tl3Yb5F24 | 11.690 | 26 | −122844.80091 | 7.4985 8.6178 | −0.558 | 0.0017 |
| Our DFT code | r2scan+rvv10 (spin) | 500 | Tl3Yb5F24 | 11.756 | 26 | −122844.79311 | 7.4302 8.5231 | −0.645 | 0.0018 |
| Our DFT code | r2scan+rvv10 (spin) | 500 | Tl3Yb5F24 | 11.739 | 26 | −122844.81505 | 7.4393 8.5479 | −0.569 | 0.0005 |
| Our DFT code | r2scan+rvv10 (spin) | 500 | Tl3Yb5F24 | 11.749 | 26 | −122844.80213 | 7.4293 8.5430 | −0.593 | 0.0019 |
| Our DFT code | r2scan+rvv10 (spin) | 500 | Tl3Yb5F24 | 11.758 | 26 | −122844.80252 | 7.3944 8.5219 | −0.649 | 0.0013 |
| Our DFT code | r2scan+rvv10 (spin) | 500 | Tl3Yb5F24 | 11.751 | 26 | −122844.80604 | 7.4047 8.5292 | −0.600 | 0.0010 |
| Our DFT code | r2scan+rvv10 (spin) | 500 | Tl3Yb5F24 | 11.745 | 26 | −122844.81633 | 7.4196 8.5493 | −0.539 | 0.0019 |
| Our DFT code | r2scan+rvv10 (spin) | 500 | Tl3Yb5F24 | 11.752 | 26 | −122844.82879 | 7.3974 8.5495 | −0.509 | 0.0014 |
| Our DFT code | r2scan+rvv10 (spin) | 500 | Tl3Yb5F24 | 11.783 | 26 | −122844.81805 | 7.3913 8.5022 | −0.585 | 0.0019 |

The pull was along [010]. No strength is given. At a strain of 1%, before the stress had passed a peak, the other stresses could not be relaxed.
